# A search for the first reaction for F1-1: Ba12Mg7Be2As6Cl24

Its self-consistent runs, the preliminary ones and those for corrections included. Energies and band edges depend on the cutoff and k-points, and different programs and functionals share no zero
| Program | Functional | Cutoff (eV) | Cell | Å³/atom | k-points | Energy (eV) | Pressure (GPa) | Largest force (eV/Å) |
| --- | --- | --- | --- | --- | --- | --- | --- | --- |
| VASP | r2scan+rvv10 (spin) | 500 | Mg24As16 | 23.670 | 3 | −356.75130 |  | 0.0248 |
| VASP | r2scan+rvv10 | 600 | Mg24As16 | 23.324 | 3 | −356.80963 | 0.010 | 0.0025 |
| VASP | r2scan+rvv10 | 600 | Mg24As16 | 23.324 | 4 | −356.83126 | 0.024 | 0.0031 |
| VASP | r2scan+rvv10 (spin) | 500 | Ba4Cl8 | 29.701 | 8 | −191.42531 |  | 0.0569 |
| VASP | r2scan+rvv10 | 600 | Ba4Cl8 | 28.907 | 6 | −191.47069 | 0.034 | 0.0091 |
| VASP | r2scan+rvv10 | 600 | Ba4Cl8 | 28.907 | 18 | −191.47476 | 0.089 | 0.0081 |
| VASP | r2scan+rvv10 (spin) | 500 | Mg1Be2As2 | 15.918 | 12 | −43.49693 |  | 0.1117 |
| VASP | r2scan+rvv10 | 600 | Mg1Be2As2 | 15.760 | 12 | −43.50403 | −0.032 | 0.0061 |
| VASP | r2scan+rvv10 | 600 | Mg1Be2As2 | 15.760 | 38 | −43.55583 | −0.034 | 0.0327 |
| VASP | r2scan+rvv10 (spin) | 500 | Si10O16 | 19.037 | 7 | −242.55733 |  | 0.3786 |
| VASP | r2scan+rvv10 | 600 | Si10O16 | 17.381 | 6 | −242.94664 | 0.152 | 0.3701 |
| VASP | r2scan+rvv10 | 600 | Si10O16 | 17.152 | 7 | −242.96283 | 0.020 | 0.0154 |
| VASP | r2scan+rvv10 | 600 | Si10O16 | 17.152 | 26 | −242.96300 | 0.022 | 0.0154 |
| VASP | r2scan+rvv10 (spin) | 500 | Si12O26 | 24.976 | 4 | −353.94019 |  | 2.5350 |
| VASP | r2scan+rvv10 (spin) | 600 | Si12O26 | 21.086 | 4 | −354.52080 | −0.008 | 0.0170 |
| VASP | r2scan+rvv10 (spin) | 600 | Si12O26 | 21.029 | 4 | −354.51991 | 0.017 | 0.0078 |
| VASP | r2scan+rvv10 | 500 | Si12O26 | 21.029 | 4 | −350.93068 |  | 1.7747 |
| VASP | r2scan+rvv10 (spin) | 500 | Si12O26 | 21.029 | 4 | −354.54810 |  | 0.0100 |
| VASP | r2scan+rvv10 (spin) | 500 | Si12O26 | 21.029 | 4 | −354.54290 |  | 0.0241 |
| VASP | r2scan+rvv10 (spin) | 500 | Si12O26 | 21.029 | 4 | −354.54386 |  | 0.0164 |
| VASP | r2scan+rvv10 (spin) | 500 | Si12O26 | 21.029 | 4 | −354.54527 |  | 0.0161 |
| VASP | r2scan+rvv10 (spin) | 600 | Si12O26 | 21.029 | 13 | −354.51936 | 0.006 | 0.0074 |
| VASP | r2scan+rvv10 (spin) | 500 | Si12O26 | 24.976 | 7 | −353.94163 |  | 2.5230 |
| VASP | r2scan+rvv10 (spin) | 500 | Si12O26 | 24.976 | 7 | −353.94149 |  | 2.5224 |
| VASP | r2scan+rvv10 (spin) | 500 | Si12O26 | 24.976 | 7 | −353.94225 |  | 2.5099 |
| VASP | r2scan+rvv10 (spin) | 500 | Si12O26 | 24.976 | 7 | −353.94192 |  | 2.5092 |
| VASP | r2scan+rvv10 (spin) | 600 | Si12O26 | 21.066 | 4 | −354.51630 | −0.040 | 0.0353 |
| VASP | r2scan+rvv10 (spin) | 600 | Si12O26 | 21.017 | 4 | −354.51547 | 0.010 | 0.0218 |
| VASP | r2scan+rvv10 (spin) | 500 | Si3O6 | 12.652 | 13 | −88.07432 |  | 0.0494 |
| VASP | r2scan+rvv10 | 600 | Si3O6 | 12.206 | 7 | −88.09408 | −0.076 | 0.0245 |
| VASP | r2scan+rvv10 | 600 | Si3O6 | 12.206 | 27 | −88.09413 | −0.070 | 0.0245 |
| VASP | r2scan+rvv10 (spin) | 500 | Si3O6 | 12.651 | 13 | −88.07486 |  | 0.0478 |
| VASP | r2scan+rvv10 | 600 | Si3O6 | 12.202 | 7 | −88.09402 | −0.085 | 0.0252 |
| VASP | r2scan+rvv10 | 600 | Si3O6 | 12.202 | 27 | −88.09409 | −0.089 | 0.0248 |
| VASP | r2scan+rvv10 (spin) | 500 | Si6O12 | 12.727 | 9 | −176.09849 |  | 0.1143 |
| VASP | r2scan+rvv10 | 600 | Si6O12 | 12.127 | 9 | −176.16786 | 0.059 | 0.0090 |
| VASP | r2scan+rvv10 | 600 | Si6O12 | 12.127 | 35 | −176.16779 | 0.036 | 0.0101 |
| VASP | r2scan+rvv10 (spin) | 500 | Be2O2 | 6.847 | 24 | −32.26271 |  | 0.0221 |
| VASP | r2scan+rvv10 | 600 | Be2O2 | 6.851 | 21 | −32.26701 | −0.002 | 0.0005 |
| VASP | r2scan+rvv10 | 600 | Be2O2 | 6.851 | 64 | −32.26726 | −0.002 | 0.0002 |
| VASP | r2scan+rvv10 (spin) | 500 | Mg1O1 | 9.263 | 16 | −15.89598 |  | 0.0000 |
| VASP | r2scan+rvv10 | 600 | Mg1O1 | 9.173 | 16 | −15.89379 | 0.041 | 0.0000 |
| VASP | r2scan+rvv10 | 600 | Mg1O1 | 9.173 | 47 | −15.89402 | 0.042 | 0.0000 |
| VASP | r2scan+rvv10 (spin) | 500 | Mg2Si2As4 | 23.459 | 6 | −85.92247 |  | 0.0034 |
| VASP | r2scan+rvv10 | 600 | Mg2Si2As4 | 23.223 | 5 | −85.64835 | 0.008 | 0.0053 |
| VASP | r2scan+rvv10 | 600 | Mg2Si2As4 | 23.223 | 18 | −85.94331 | −0.203 | 0.1193 |
